# A search for the full decomposition for S32: TlAgAs3AuO9

Its self-consistent runs, the preliminary ones and those for corrections included. Energies and band edges depend on the cutoff and k-points, and different programs and functionals share no zero
| Program | Functional | Cutoff (eV) | Cell | Å³/atom | k-points | Energy (eV) | Pressure (GPa) | Largest force (eV/Å) |
| --- | --- | --- | --- | --- | --- | --- | --- | --- |
| VASP | r2scan+rvv10 (spin) | 500 | Ag2As2O6 | 11.935 | 10 | −111.01856 |  | 0.0536 |
| VASP | r2scan+rvv10 | 600 | Ag2As2O6 | 11.796 | 10 | −111.06382 | −0.018 | 0.0088 |
| VASP | r2scan+rvv10 | 600 | Ag2As2O6 | 11.796 | 36 | −111.06503 | −0.004 | 0.0078 |
| VASP | r2scan+rvv10 | 600 | Ag2As2O6 | 11.796 | 35 | −111.06518 | −0.006 | 0.0077 |
| VASP | r2scan+rvv10 (spin) | 500 | As4O12Tl2 | 12.774 | 8 | −254.77823 |  | 0.0835 |
| VASP | r2scan+rvv10 | 600 | As4O12Tl2 | 12.585 | 8 | −254.80354 | −0.042 | 0.0147 |
| VASP | r2scan+rvv10 | 600 | As4O12Tl2 | 12.585 | 17 | −254.80524 | −0.008 | 0.0312 |
| VASP | r2scan+rvv10 (spin) | 500 | As2Au1Tl1 | 24.992 | 18 | −131.06028 |  | 0.1849 |
| VASP | r2scan+rvv10 | 600 | As2Au1Tl1 | 23.688 | 25 | −131.08939 | 0.131 | 0.0185 |
| VASP | r2scan+rvv10 | 600 | As2Au1Tl1 | 23.688 | 352 | −131.06398 | 0.318 | 0.0327 |
| VASP | r2scan+rvv10 (spin) | 500 | Ag3Au1 | 17.578 | 10 | −105.77541 |  | 0.0000 |
| VASP | r2scan+rvv10 | 600 | Ag3Au1 | 17.042 | 10 | −105.95001 | −0.041 | 0.0000 |
| VASP | r2scan+rvv10 (spin) | 500 | Ag3Au1 | 17.042 | 28 | −105.88995 |  | 0.0000 |
| VASP | r2scan+rvv10 | 500 | Ag3Au1 | 17.042 | 28 | −105.88995 |  | 0.0000 |
| VASP | r2scan+rvv10 | 600 | Ag3Au1 | 17.042 | 70 | −105.95686 | −0.148 | 0.0000 |
| VASP | r2scan+rvv10 (spin) | 500 | Tl4As20 | 28.162 | 5 | −496.48930 |  | 0.1518 |
| VASP | r2scan+rvv10 | 600 | Tl4As20 | 26.691 | 5 | −496.72134 | 0.018 | 0.0089 |
| VASP | r2scan+rvv10 | 600 | Tl4As20 | 26.691 | 12 | −496.80387 | −0.045 | 0.0447 |
| VASP | r2scan+rvv10 (spin) | 500 | Ag1Au1 | 17.604 | 24 | −68.32530 |  | 0.0000 |
| VASP | r2scan+rvv10 | 600 | Ag1Au1 | 17.096 | 60 | −68.33997 | −0.060 | 0.0000 |
| VASP | r2scan+rvv10 (spin) | 500 | Ag1Au1 | 17.096 | 120 | −68.32110 |  | 0.0000 |
| VASP | r2scan+rvv10 | 500 | Ag1Au1 | 17.096 | 120 | −68.32110 |  | 0.0000 |
| VASP | r2scan+rvv10 | 600 | Ag1Au1 | 17.096 | 275 | −68.34628 | −0.111 | 0.0000 |
| VASP | r2scan+rvv10 (spin) | 500 | Tl2As2Au2 | 24.648 | 13 | −232.96749 |  | 0.3395 |
| VASP | r2scan+rvv10 | 600 | Tl2As2Au2 | 24.247 | 21 | −233.00405 | −0.022 | 0.0200 |
| VASP | r2scan+rvv10 (spin) | 500 | Tl2As2Au2 | 24.247 | 56 | −233.03495 |  | 0.1214 |
| VASP | r2scan+rvv10 | 500 | Tl2As2Au2 | 24.247 | 56 | −233.03495 |  | 0.1190 |
| VASP | r2scan+rvv10 | 600 | Tl2As2Au2 | 24.247 | 88 | −233.05093 | 0.021 | 0.0847 |
